# More states and competing phases in DFT: SrMnAg2I8

DFT here is VASP in r²SCAN+rVV10.

S7, as DFT relaxed it:
P1; a 4.415, b 11.232, c 17.701, α 80.1, β 89.5, γ 89.2
Sr 0.833 0.262 0.248
Sr 0.342 0.285 0.940
Mn 0.362 0.274 0.492
Mn 0.838 0.290 0.691
Ag 0.168 0.655 0.103
Ag 0.820 0.894 0.063
Ag 0.561 0.928 0.394
Ag 0.314 0.607 0.834
I 0.839 0.513 0.932
I 0.329 0.411 0.120
I 0.239 0.752 0.501
I 0.843 0.142 0.065
I 0.335 0.408 0.343
I 0.848 0.118 0.450
I 0.942 0.730 0.356
I 0.335 0.045 0.254
I 0.839 0.423 0.537
I 0.343 0.140 0.644
I 0.836 0.796 0.644
I 0.689 0.720 0.199
I 0.336 0.445 0.728
I 0.849 0.152 0.840
I 0.328 0.830 0.976
I 0.575 0.829 0.784
Sr has 8 I at 3.26–3.87 Å; Mn has 6 I at 2.80–3.06 Å; Ag has 4 I at 2.76–3.05 Å; I–I contacts of 2.80–3.19 Å.

The relaxation of S7 on the coarser k-mesh, printed by the script:
step   energy/eV  volume/Å³  force/(eV/Å)  pressure/GPa  cycles
   1   -553.5751    855.971        0.2914         0.593      25
   2  -553.58038    873.188        0.2931         0.291      16
   3  -553.64506    867.674        0.1852         0.157      16
   4  -553.67027    860.153        0.0833          0.15      16
   5  -553.68421    862.002        0.0752         0.053      14
   6  -553.69414     862.85        0.1116        -0.003      16
   7  -553.69703    863.788        0.1515        -0.034      14
   8   -553.7009    870.448        0.1169        -0.179      18
   9  -553.70476    867.867        0.0803        -0.117      16
  10  -553.70668    865.542        0.0875        -0.064      14
  11  -553.70701    862.586        0.1086        -0.018      15
  12  -553.71297    863.234        0.0522         0.008      14
  13  -553.71632     864.65        0.0354        -0.027      15
  14  -553.86516    864.649        0.0915         -0.06      25
  15  -553.84596    847.467        0.1084         0.298      16
  16  -553.88553    863.531        0.0407          0.01      15
  17  -553.88886    864.428        0.0241        -0.011      14

VASP's OSZICAR for S7, on the final 5×2×2 k-mesh:
       N       E                     dE             d eps       ncg     rms          rms(c)
DAV:   1     0.232808873720E+04    0.23281E+04   -0.12442E+05 10650   0.166E+03
DAV:   2    -0.244762667445E+03   -0.25729E+04   -0.24368E+04 12780   0.701E+02
DAV:   3    -0.602529045054E+03   -0.35777E+03   -0.34151E+03 13515   0.237E+02
DAV:   4    -0.639015206276E+03   -0.36486E+02   -0.34334E+02 12090   0.638E+01
DAV:   5    -0.643785438084E+03   -0.47702E+01   -0.46455E+01 13890   0.256E+01
DAV:   6    -0.644293173773E+03   -0.50774E+00   -0.49989E+00  9660   0.617E+00    0.417E+01
DAV:   7    -0.559802018635E+03    0.84491E+02   -0.13753E+02 12225   0.995E+01    0.521E+01
DAV:   8    -0.551459628169E+03    0.83424E+01   -0.68187E+01 13290   0.134E+02    0.267E+01
DAV:   9    -0.552636133600E+03   -0.11765E+01   -0.70387E+00 12645   0.132E+01    0.208E+01
DAV:  10    -0.553843351424E+03   -0.12072E+01   -0.26050E+00 12540   0.160E+01    0.117E+01
DAV:  11    -0.553713190737E+03    0.13016E+00   -0.37108E+00 12705   0.242E+01    0.542E+00
DAV:  12    -0.553871134093E+03   -0.15794E+00   -0.10513E+00 12840   0.582E+00    0.467E+00
DAV:  13    -0.553877704582E+03   -0.65705E-02   -0.57812E-02 13500   0.129E+00    0.448E+00
DAV:  14    -0.553887612551E+03   -0.99080E-02   -0.34960E-02 12990   0.240E+00    0.306E+00
DAV:  15    -0.553889674133E+03   -0.20616E-02   -0.10372E-01 12900   0.365E+00    0.145E+00
DAV:  16    -0.553893462924E+03   -0.37888E-02   -0.33423E-02 12690   0.141E+00    0.105E+00
DAV:  17    -0.553891223551E+03    0.22394E-02   -0.43673E-03 12795   0.909E-01    0.825E-01
DAV:  18    -0.553889618057E+03    0.16055E-02   -0.10564E-02 12585   0.141E+00    0.461E-01
DAV:  19    -0.553889355202E+03    0.26286E-03   -0.39855E-03 13440   0.516E-01    0.244E-01
DAV:  20    -0.553888952885E+03    0.40232E-03   -0.79318E-04 13170   0.338E-01    0.201E-01
DAV:  21    -0.553888896066E+03    0.56818E-04   -0.11497E-03 12765   0.375E-01    0.126E-01
DAV:  22    -0.553888835861E+03    0.60206E-04   -0.45335E-04 13245   0.115E-01    0.506E-02
DAV:  23    -0.553888831580E+03    0.42807E-05   -0.39025E-05  9060   0.846E-02
   1 F= -.55388883E+03 E0= -.55388883E+03  d E =-.125600E-97  mag=    10.0004

SrAgI5, as DFT relaxed it:
P21/m; a 9.166, b 4.649, c 13.210, α 90.0, β 99.3, γ 90.0
Sr 2e 0.828 0.250 0.349
Ag 2e 0.671 0.250 0.732
I 2e 0.717 0.750 0.860
I 2e 0.382 0.750 0.882
I 2e 0.061 0.750 0.880
I 2e 0.601 0.750 0.399
I 2e 0.093 0.750 0.390
Sr has 7 I at 3.26–3.40 Å; Ag has 4 I at 2.80–2.90 Å; I–I contacts of 2.94–3.13 Å.

The relaxation of SrAgI5 on the coarser k-mesh, printed by the script:
step   energy/eV  volume/Å³  force/(eV/Å)  pressure/GPa  cycles
   1  -332.24522    546.704        0.4572         0.796      12
   2  -332.28276    557.704        0.4334         0.432      16
   3  -332.42946    561.558        0.1118          0.37      14
   4  -332.45964    569.947        0.0451         0.019      15
   5  -332.45896    572.624        0.0341        -0.085      17
   6  -332.46142    570.879        0.0139         -0.03      18
   7  -332.46194    569.208        0.0059         0.017      19
   8    -332.462     569.36        0.0029          0.05      16
   9  -332.45712    573.177        0.0633        -0.183      13
  10  -332.46196    570.078        0.0076        -0.025      18
  11  -332.58982    570.078        0.2152        -0.103      11
  12  -332.60757     558.75        0.2212         0.172      15
  13  -332.69701    554.458        0.2189         0.232      13
  14  -332.76823    551.399        0.2248         0.268      14
  15  -332.76626    551.135        0.1442         0.345      13
  16  -332.79953    558.424        0.0777        -0.093      13
  17  -332.80116    556.364        0.0566          0.05      18
  18  -332.80625    555.214        0.0231        -0.009      17
  19  -332.80658    555.375        0.0126         0.035      16
  20  -332.80698    555.496        0.0082         0.007      16

VASP's OSZICAR for SrAgI5, on the final 5×3×2 k-mesh:
       N       E                     dE             d eps       ncg     rms          rms(c)
DAV:   1    -0.332886996632E+03   -0.33289E+03   -0.42782E+00  2824   0.141E+01    0.157E+01
DAV:   2    -0.332827495732E+03    0.59501E-01   -0.50750E-01  3232   0.829E+00    0.862E+00
DAV:   3    -0.332812697684E+03    0.14798E-01   -0.29865E-01  3400   0.578E+00    0.138E+00
DAV:   4    -0.332806337265E+03    0.63604E-02   -0.97800E-02  3020   0.467E+00    0.116E+00
DAV:   5    -0.332807228292E+03   -0.89103E-03   -0.17422E-02  2776   0.473E-01    0.386E-01
DAV:   6    -0.332807183682E+03    0.44610E-04   -0.31833E-03  3172   0.764E-01    0.212E-01
DAV:   7    -0.332807053185E+03    0.13050E-03   -0.55338E-04  3080   0.163E-01    0.198E-01
DAV:   8    -0.332806973568E+03    0.79616E-04   -0.32483E-04  3360   0.279E-01    0.401E-02
DAV:   9    -0.332806982630E+03   -0.90614E-05   -0.24896E-04  2896   0.844E-02    0.381E-02
DAV:  10    -0.332806979525E+03    0.31046E-05   -0.20633E-05  2320   0.351E-02
   1 F= -.33280698E+03 E0= -.33280698E+03  d E =-.169258E-80

SrMnAg3I9, as DFT relaxed it:
P1; a 8.703, b 9.208, c 12.699, α 101.9, β 90.4, γ 90.8
Sr 0.258 0.930 0.734
Sr 0.743 0.077 0.274
Mn 0.501 0.756 0.000
Mn 0.997 0.746 0.999
Ag 0.998 0.295 0.011
Ag 0.996 0.593 0.336
Ag 0.314 0.430 0.763
Ag 0.004 0.398 0.675
Ag 0.690 0.573 0.242
Ag 0.492 0.238 0.009
I 0.747 0.965 0.514
I 0.253 0.038 0.496
I 0.253 0.703 0.488
I 0.747 0.298 0.522
I 0.244 0.530 0.994
I 0.752 0.531 0.008
I 0.486 0.811 0.227
I 0.987 0.176 0.792
I 0.513 0.687 0.772
I 0.023 0.302 0.229
I 0.257 0.366 0.526
I 0.742 0.637 0.481
I 0.513 0.197 0.790
I 0.014 0.827 0.228
I 0.492 0.318 0.228
I 0.979 0.696 0.769
I 0.250 0.970 0.000
I 0.752 0.974 0.005
Sr has 7 I at 3.26–3.41 Å; Mn has 6 I at 2.83–3.05 Å; Ag has 3 or 4 I at 2.74–3.21 Å; I–I contacts of 2.96–3.06 Å.

The relaxation of SrMnAg3I9 on the coarser k-mesh, printed by the script:
step   energy/eV  volume/Å³  force/(eV/Å)  pressure/GPa  cycles
   1  -640.72755    988.069        0.2712         0.618      27
   2   -640.7873   1007.953        0.2002         0.257      19
   3  -640.85591   1005.287        0.1149         0.254      14
   4  -640.86697   1018.682        0.0772        -0.081      15
   5    -640.873   1016.755        0.0287        -0.019      13
   6  -641.02768   1016.755        0.2113        -0.075      25
   7  -641.04443    996.545        0.2095         0.222      16
   8  -641.12125    994.357        0.1356         0.143      14
   9  -641.16183    994.202         0.082         0.057      14
  10  -640.51217    994.202        0.9592         0.242      25
  11  -640.57331   1014.208        0.8358         -0.14      20
  12  -640.79051   1006.577        0.3145         0.089      14
  13  -640.85363   1016.398        0.2418         0.004      15
  14  -640.86375   1021.382        0.1298        -0.007      15
  15  -640.87035   1022.189        0.0459        -0.017      14
  16  -640.87229   1022.667        0.0328        -0.015      13
  17  -641.02342   1022.667        0.2047        -0.073      25
  18  -641.04615    1002.34        0.2091         0.209      13
  19  -641.12302    995.217        0.1364         0.186      15
  20  -641.15904    990.713         0.082         0.128      14
  21  -641.16578    995.985        0.0674             0      15
  22  -641.16975    996.564        0.0309        -0.037      15
  23  -640.31937    996.564        1.1983         0.178      54
  24  -640.42364   1016.615        1.1326        -0.187      27
  25  -640.70357   1014.532        0.5658        -0.096      15
  26  -640.79819   1006.842        0.4881         0.094      15
  27  -640.85361   1019.441        0.2075        -0.002      13
  28  -640.86451   1016.341        0.1405         0.037      13
  29   -640.8705   1019.114        0.0269         0.015      14
  30  -640.87174   1021.425        0.0289         0.004      14
  31  -641.02969   1021.425           0.2        -0.083      25
  32  -641.05155   1001.122        0.2038         0.209      16
  33  -641.13578    996.424        0.1219         0.141      15
  34  -641.16173     990.43        0.0675         0.107      14
  35  -641.16791    993.801        0.0451         0.013      14
  36  -641.16948    995.854        0.0324        -0.024      14

VASP's OSZICAR for SrMnAg3I9, on the final 3×3×2 k-mesh:
       N       E                     dE             d eps       ncg     rms          rms(c)
DAV:   1     0.301409906999E+04    0.30141E+04   -0.15548E+05 11130   0.170E+03
DAV:   2    -0.237594901086E+03   -0.32517E+04   -0.30868E+04 12840   0.751E+02
DAV:   3    -0.697340697329E+03   -0.45975E+03   -0.43669E+03 14055   0.263E+02
DAV:   4    -0.747416833811E+03   -0.50076E+02   -0.45910E+02 13095   0.712E+01
DAV:   5    -0.753535111122E+03   -0.61183E+01   -0.59145E+01 13350   0.233E+01
DAV:   6    -0.754223694973E+03   -0.68858E+00   -0.67346E+00 11250   0.683E+00    0.427E+01
DAV:   7    -0.642043766772E+03    0.11218E+03   -0.18895E+02 12150   0.951E+01    0.318E+01
DAV:   8    -0.641095327048E+03    0.94844E+00   -0.80176E+01 13170   0.987E+01    0.207E+01
DAV:   9    -0.640347226232E+03    0.74810E+00   -0.10239E+01 12705   0.273E+01    0.185E+01
DAV:  10    -0.640908888440E+03   -0.56166E+00   -0.81762E-01 13200   0.919E+00    0.154E+01
DAV:  11    -0.641113097183E+03   -0.20421E+00   -0.32911E+00 12675   0.281E+01    0.682E+00
DAV:  12    -0.640970435516E+03    0.14266E+00   -0.14747E+00 12900   0.986E+00    0.635E+00
DAV:  13    -0.641060760197E+03   -0.90325E-01   -0.21659E-01 13305   0.680E+00    0.481E+00
DAV:  14    -0.641173364193E+03   -0.11260E+00   -0.18596E-01 12570   0.857E+00    0.207E+00
DAV:  15    -0.641175682656E+03   -0.23185E-02   -0.40572E-02 13590   0.259E+00    0.112E+00
DAV:  16    -0.641170521149E+03    0.51615E-02   -0.25415E-02 12525   0.309E+00    0.568E-01
DAV:  17    -0.641170452005E+03    0.69144E-04   -0.77717E-03 13320   0.109E+00    0.245E-01
DAV:  18    -0.641169896911E+03    0.55509E-03   -0.16674E-03 12360   0.747E-01    0.130E-01
DAV:  19    -0.641169621469E+03    0.27544E-03   -0.71113E-04 13785   0.302E-01    0.116E-01
DAV:  20    -0.641169355086E+03    0.26638E-03   -0.31593E-04 11940   0.211E-01    0.899E-02
DAV:  21    -0.641169437189E+03   -0.82103E-04   -0.28868E-04 12630   0.186E-01    0.424E-02
DAV:  22    -0.641169458289E+03   -0.21100E-04   -0.26127E-05  7875   0.755E-02    0.320E-02
DAV:  23    -0.641169501145E+03   -0.42856E-04   -0.51792E-05  8550   0.766E-02    0.260E-02
DAV:  24    -0.641169504207E+03   -0.30618E-05   -0.19962E-05  6570   0.581E-02
   1 F= -.64116950E+03 E0= -.64116950E+03  d E =-.573895E-67  mag=    10.0004

MnAg2I6, as DFT relaxed it:
P21; a 7.363, b 4.307, c 20.349, α 90.0, β 99.9, γ 90.0
Mn 2a 0.023 0.271 0.590
Ag 2a 0.024 0.279 0.227
Ag 2a 0.936 0.650 0.039
I 2a 0.145 0.155 0.106
I 2a 0.647 0.457 0.209
I 2a 0.417 0.170 0.927
I 2a 0.288 0.774 0.643
I 2a 0.815 0.283 0.693
I 2a 0.215 0.282 0.477
Mn has 6 I at 2.81–2.99 Å; Ag has 4 I at 2.80–2.91 Å; I–I contacts of 2.86–3.08 Å.

The relaxation of MnAg2I6 on the coarser k-mesh, printed by the script:
step   energy/eV  volume/Å³  force/(eV/Å)  pressure/GPa  cycles
   1  -405.87622    626.231        0.2275         0.553      25
   2  -405.88306    638.827        0.2392         0.229      20
   3  -405.91626    635.929        0.0192         0.031      15
   4  -405.91702    635.675        0.0092         0.011      16

VASP's OSZICAR for MnAg2I6, on the final 6×3×1 k-mesh:
       N       E                     dE             d eps       ncg     rms          rms(c)
DAV:   1     0.279900027021E+04    0.27990E+04   -0.94346E+04  5944   0.170E+03
DAV:   2     0.839430418783E+02   -0.27151E+04   -0.25873E+04  7640   0.874E+02
DAV:   3    -0.391837298111E+03   -0.47578E+03   -0.44083E+03  9488   0.353E+02
DAV:   4    -0.465504793518E+03   -0.73667E+02   -0.67469E+02  9072   0.128E+02
DAV:   5    -0.477081820246E+03   -0.11577E+02   -0.10917E+02  9528   0.636E+01
DAV:   6    -0.478979905702E+03   -0.18981E+01   -0.18477E+01  9352   0.205E+01    0.393E+01
DAV:   7    -0.409736400352E+03    0.69244E+02   -0.12875E+02  8008   0.120E+02    0.494E+01
DAV:   8    -0.403152558448E+03    0.65838E+01   -0.51564E+01  8784   0.137E+02    0.237E+01
DAV:   9    -0.404573412652E+03   -0.14209E+01   -0.72704E+00  8920   0.168E+01    0.176E+01
DAV:  10    -0.405646358289E+03   -0.10729E+01   -0.20897E+00  8584   0.194E+01    0.100E+01
DAV:  11    -0.405803125718E+03   -0.15677E+00   -0.23188E+00  8544   0.239E+01    0.491E+00
DAV:  12    -0.405931137833E+03   -0.12801E+00   -0.70131E-01  8632   0.554E+00    0.291E+00
DAV:  13    -0.405940702566E+03   -0.95647E-02   -0.62973E-02  9088   0.323E+00    0.219E+00
DAV:  14    -0.405936204580E+03    0.44980E-02   -0.45039E-02  8936   0.324E+00    0.986E-01
DAV:  15    -0.405937847674E+03   -0.16431E-02   -0.21282E-02  9352   0.102E+00    0.350E-01
DAV:  16    -0.405937252094E+03    0.59558E-03   -0.18169E-03  8096   0.664E-01    0.267E-01
DAV:  17    -0.405936981546E+03    0.27055E-03   -0.21670E-03  8760   0.701E-01    0.139E-01
DAV:  18    -0.405936801710E+03    0.17984E-03   -0.40652E-04  8848   0.357E-01    0.686E-02
DAV:  19    -0.405936705317E+03    0.96393E-04   -0.69723E-05  6184   0.113E-01    0.322E-02
DAV:  20    -0.405936698652E+03    0.66649E-05   -0.12573E-04  8416   0.830E-02    0.367E-02
DAV:  21    -0.405936683031E+03    0.15621E-04   -0.58294E-06  3536   0.418E-02    0.311E-02
DAV:  22    -0.405936681018E+03    0.20127E-05   -0.20499E-06  3264   0.291E-02
   1 F= -.40593668E+03 E0= -.40593668E+03  d E =-.119025E-67  mag=    10.0011

SrMnI4, as DFT relaxed it:
P-1; a 7.383, b 7.526, c 18.048, α 90.0, β 90.0, γ 109.3
Sr 2i 0.999 0.250 0.796
Sr 2i 0.000 0.750 0.930
Mn 2i 0.000 0.750 0.672
Mn 2i 0.000 0.750 0.445
I 2i 0.734 0.516 0.067
I 2i 0.243 0.509 0.664
I 2i 0.756 0.990 0.664
I 2i 0.256 0.973 0.788
I 2i 0.744 0.527 0.788
I 2i 0.733 0.016 0.933
I 2i 0.766 0.503 0.559
I 2i 0.767 0.003 0.441
Sr has 6 I at 3.23–3.29 Å; Mn has 6 I at 2.92–2.96 Å.

The relaxation of SrMnI4 on the coarser k-mesh, printed by the script:
step   energy/eV  volume/Å³  force/(eV/Å)  pressure/GPa  cycles
   1  -564.21715    931.691        0.0872         0.351      22
   2  -564.22688    950.434         0.087         0.062      14
   3  -564.23894    946.337        0.0031         0.013      15

VASP's OSZICAR for SrMnI4, on the final 4×3×2 k-mesh:
       N       E                     dE             d eps       ncg     rms          rms(c)
DAV:   1     0.289978629897E+04    0.28998E+04   -0.89107E+04  8496   0.159E+03
DAV:   2     0.681037281616E+02   -0.28317E+04   -0.27082E+04 13888   0.892E+02
DAV:   3    -0.543050854998E+03   -0.61115E+03   -0.58836E+03 13784   0.471E+02
DAV:   4    -0.623280853506E+03   -0.80230E+02   -0.77730E+02 14248   0.204E+02
DAV:   5    -0.632287519211E+03   -0.90067E+01   -0.84334E+01 14512   0.625E+01
DAV:   6    -0.634258197599E+03   -0.19707E+01   -0.18169E+01 14688   0.228E+01    0.439E+01
DAV:   7    -0.560291242300E+03    0.73967E+02   -0.19639E+02 13272   0.112E+02    0.272E+01
DAV:   8    -0.563431804016E+03   -0.31406E+01   -0.16202E+01 13536   0.400E+01    0.193E+01
DAV:   9    -0.564217370188E+03   -0.78557E+00   -0.45031E+00 13552   0.249E+01    0.103E+01
DAV:  10    -0.564189787684E+03    0.27583E-01   -0.10988E+00 13352   0.774E+00    0.735E+00
DAV:  11    -0.564241185661E+03   -0.51398E-01   -0.78103E-01 13632   0.854E+00    0.210E+00
DAV:  12    -0.564278347129E+03   -0.37161E-01   -0.13814E-01 13840   0.313E+00    0.209E+00
DAV:  13    -0.564286348451E+03   -0.80013E-02   -0.12888E-02 13664   0.147E+00    0.160E+00
DAV:  14    -0.564289528444E+03   -0.31800E-02   -0.53768E-03 14056   0.646E-01    0.108E+00
DAV:  15    -0.564293475808E+03   -0.39474E-02   -0.43068E-03 13544   0.734E-01    0.308E-01
DAV:  16    -0.564294140107E+03   -0.66430E-03   -0.23917E-03 13288   0.373E-01    0.168E-01
DAV:  17    -0.564294174345E+03   -0.34238E-04   -0.27716E-04 12272   0.141E-01    0.168E-01
DAV:  18    -0.564294193783E+03   -0.19438E-04   -0.63415E-06  6512   0.519E-02    0.162E-01
DAV:  19    -0.564294145118E+03    0.48665E-04   -0.61237E-04 13024   0.235E-01    0.299E-01
DAV:  20    -0.564294069570E+03    0.75548E-04   -0.12962E-04 11632   0.135E-01    0.218E-01
DAV:  21    -0.564294033763E+03    0.35807E-04   -0.20859E-05  7296   0.698E-02    0.168E-01
DAV:  22    -0.564294006857E+03    0.26906E-04   -0.62017E-05  8848   0.807E-02    0.889E-02
DAV:  23    -0.564293986143E+03    0.20714E-04   -0.57772E-05  8568   0.706E-02    0.371E-02
DAV:  24    -0.564293996047E+03   -0.99041E-05   -0.70103E-05  8896   0.453E-02    0.533E-02
DAV:  25    -0.564293992203E+03    0.38436E-05   -0.39497E-06  5672   0.446E-02
   1 F= -.56429399E+03 E0= -.56429399E+03  d E =-.726617E-19  mag=    19.9983

SrMnAg4I10, as DFT relaxed it:
P1; a 4.448, b 13.595, c 20.008, α 109.7, β 92.4, γ 90.5
Sr 0.087 0.554 0.116
Sr 0.590 0.982 0.091
Mn 0.522 0.466 0.897
Mn 0.065 0.971 0.893
Ag 0.107 0.603 0.722
Ag 0.605 0.390 0.265
Ag 0.162 0.667 0.340
Ag 0.956 0.382 0.688
Ag 0.398 0.091 0.724
Ag 0.832 0.928 0.296
Ag 0.090 0.148 0.334
Ag 0.557 0.871 0.672
I 0.071 0.823 0.747
I 0.588 0.169 0.250
I 0.583 0.384 0.126
I 0.029 0.579 0.852
I 0.576 0.519 0.632
I 0.124 0.470 0.355
I 0.084 0.113 0.038
I 0.572 0.847 0.922
I 0.482 0.680 0.546
I 0.031 0.328 0.462
I 0.468 0.316 0.755
I 0.663 0.696 0.255
I 0.101 0.873 0.161
I 0.548 0.091 0.861
I 0.889 0.025 0.630
I 0.363 0.001 0.388
I 0.569 0.639 0.029
I 0.034 0.369 0.945
I 0.941 0.210 0.551
I 0.373 0.816 0.468
Sr has 6 or 7 I at 3.24–3.70 Å; Mn has 6 I at 2.87–3.05 Å; Ag has 4 I at 2.76–3.06 Å; I–I contacts of 2.82–2.85 Å.

The relaxation of SrMnAg4I10 on the coarser k-mesh, printed by the script:
step   energy/eV  volume/Å³  force/(eV/Å)  pressure/GPa  cycles
   1   -727.8031   1119.512        0.4168         0.633      29
   2  -727.81885   1142.039         0.422         0.244      30
   3  -727.89793   1137.105        0.1496         0.112      15
   4  -727.90587   1135.878        0.0774          0.02      14
   5  -727.90921   1136.578        0.0457        -0.002      17
   6  -727.91055    1137.22        0.0244        -0.019      17

VASP's OSZICAR for SrMnAg4I10, on the final 5×2×2 k-mesh:
       N       E                     dE             d eps       ncg     rms          rms(c)
DAV:   1     0.485544372800E+04    0.48554E+04   -0.17239E+05 11728   0.174E+03
DAV:   2     0.106123167951E+03   -0.47493E+04   -0.45139E+04 14952   0.838E+02
DAV:   3    -0.716015058165E+03   -0.82214E+03   -0.77343E+03 19952   0.374E+02
DAV:   4    -0.836524210565E+03   -0.12051E+03   -0.10991E+03 19104   0.128E+02
DAV:   5    -0.857735660456E+03   -0.21211E+02   -0.19600E+02 19928   0.674E+01
DAV:   6    -0.862234666983E+03   -0.44990E+01   -0.43330E+01 19656   0.216E+01    0.465E+01
DAV:   7    -0.734472282403E+03    0.12776E+03   -0.22002E+02 17232   0.103E+02    0.549E+01
DAV:   8    -0.726123459507E+03    0.83488E+01   -0.68730E+01 19032   0.126E+02    0.271E+01
DAV:   9    -0.727471814924E+03   -0.13484E+01   -0.10101E+01 18400   0.136E+01    0.202E+01
DAV:  10    -0.728012701403E+03   -0.54089E+00   -0.33372E+00 17640   0.163E+01    0.121E+01
DAV:  11    -0.727833882611E+03    0.17882E+00   -0.54473E+00 17880   0.273E+01    0.536E+00
DAV:  12    -0.728105941682E+03   -0.27206E+00   -0.15063E+00 18216   0.646E+00    0.481E+00
DAV:  13    -0.728112647036E+03   -0.67054E-02   -0.70888E-02 19432   0.159E+00    0.461E+00
DAV:  14    -0.728104602259E+03    0.80448E-02   -0.34905E-02 18056   0.311E+00    0.378E+00
DAV:  15    -0.728111826298E+03   -0.72240E-02   -0.18600E-01 16920   0.442E+00    0.184E+00
DAV:  16    -0.728113836809E+03   -0.20105E-02   -0.28520E-02 18792   0.116E+00    0.127E+00
DAV:  17    -0.728113296318E+03    0.54049E-03   -0.88036E-03 18216   0.549E-01    0.865E-01
DAV:  18    -0.728113081292E+03    0.21503E-03   -0.20049E-03 18520   0.500E-01    0.615E-01
DAV:  19    -0.728111241867E+03    0.18394E-02   -0.28594E-03 18200   0.112E+00    0.181E-01
DAV:  20    -0.728110825212E+03    0.41665E-03   -0.41647E-03 18384   0.544E-01    0.219E-01
DAV:  21    -0.728110603927E+03    0.22128E-03   -0.27509E-04 17192   0.152E-01    0.177E-01
DAV:  22    -0.728110451491E+03    0.15244E-03   -0.19347E-04 16416   0.864E-02    0.100E-01
DAV:  23    -0.728110188203E+03    0.26329E-03   -0.16691E-04 14680   0.199E-01    0.583E-02
DAV:  24    -0.728110157287E+03    0.30916E-04   -0.23318E-04 14648   0.926E-02    0.591E-02
DAV:  25    -0.728110149853E+03    0.74347E-05   -0.11310E-05  7872   0.863E-02
   1 F= -.72811015E+03 E0= -.72811015E+03  d E =-.430173E-33  mag=    10.0023

SrMnAg5I11, as DFT relaxed it:
P1; a 4.387, b 10.114, c 14.452, α 83.1, β 86.9, γ 89.1
Sr 0.589 0.621 0.569
Mn 0.061 0.328 0.779
Ag 0.957 0.803 0.211
Ag 0.161 0.981 0.354
Ag 0.576 0.006 0.599
Ag 0.395 0.983 0.958
Ag 0.554 0.264 0.100
I 0.920 0.804 0.937
I 0.101 0.602 0.094
I 0.051 0.245 0.976
I 0.077 0.823 0.655
I 0.650 0.121 0.418
I 0.095 0.373 0.581
I 0.104 0.697 0.394
I 0.481 0.977 0.165
I 0.566 0.125 0.769
I 0.314 0.399 0.240
I 0.552 0.511 0.799
Sr has 7 I at 3.30–3.40 Å; Mn has 6 I at 2.83–3.03 Å; Ag has 4 or 5 I at 2.73–3.06 Å; I–I contacts of 2.94–3.00 Å.

The relaxation of SrMnAg5I11 on the coarser k-mesh, printed by the script:
step   energy/eV  volume/Å³  force/(eV/Å)  pressure/GPa  cycles
   1  -407.49837    625.625        0.2077         0.543      26
   2  -407.50913    638.219          0.21         0.158      19
   3  -407.52772    636.096        0.0269         0.029      15
   4  -407.52942    635.702        0.0178         0.011      14

VASP's OSZICAR for SrMnAg5I11, on the final 5×3×2 k-mesh:
       N       E                     dE             d eps       ncg     rms          rms(c)
DAV:   1     0.235180092906E+04    0.23518E+04   -0.10646E+05 11720   0.169E+03
DAV:   2    -0.817701694400E+02   -0.24336E+04   -0.23033E+04 13392   0.803E+02
DAV:   3    -0.438099236963E+03   -0.35633E+03   -0.33289E+03 15480   0.290E+02
DAV:   4    -0.480981678768E+03   -0.42882E+02   -0.39221E+02 14624   0.886E+01
DAV:   5    -0.485886058292E+03   -0.49044E+01   -0.47365E+01 14976   0.265E+01
DAV:   6    -0.486400448358E+03   -0.51439E+00   -0.50399E+00 13112   0.700E+00    0.340E+01
DAV:   7    -0.411042788488E+03    0.75358E+02   -0.13266E+02 13496   0.956E+01    0.387E+01
DAV:   8    -0.406942855185E+03    0.40999E+01   -0.30901E+01 14624   0.111E+02    0.192E+01
DAV:   9    -0.407370623550E+03   -0.42777E+00   -0.39702E+00 14592   0.117E+01    0.145E+01
DAV:  10    -0.407549183544E+03   -0.17856E+00   -0.20043E+00 14376   0.165E+01    0.796E+00
DAV:  11    -0.407451460685E+03    0.97723E-01   -0.22310E+00 14288   0.227E+01    0.389E+00
DAV:  12    -0.407540279322E+03   -0.88819E-01   -0.44512E-01 14132   0.525E+00    0.330E+00
DAV:  13    -0.407544696355E+03   -0.44170E-02   -0.28307E-02 15120   0.139E+00    0.276E+00
DAV:  14    -0.407543096700E+03    0.15997E-02   -0.33383E-02 13160   0.366E+00    0.123E+00
DAV:  15    -0.407546538119E+03   -0.34414E-02   -0.25984E-02 14088   0.150E+00    0.580E-01
DAV:  16    -0.407546734742E+03   -0.19662E-03   -0.31993E-03 13760   0.498E-01    0.349E-01
DAV:  17    -0.407546393006E+03    0.34174E-03   -0.71942E-04 14996   0.357E-01    0.255E-01
DAV:  18    -0.407545448633E+03    0.94437E-03   -0.90224E-04 14292   0.904E-01    0.130E-01
DAV:  19    -0.407544994308E+03    0.45433E-03   -0.84930E-04 14464   0.608E-01    0.800E-02
DAV:  20    -0.407544675554E+03    0.31875E-03   -0.21819E-04 12684   0.285E-01    0.444E-02
DAV:  21    -0.407544704026E+03   -0.28472E-04   -0.40520E-04 13272   0.136E-01    0.598E-02
DAV:  22    -0.407544700661E+03    0.33658E-05   -0.24662E-05  8484   0.497E-02
   1 F= -.40754470E+03 E0= -.40754470E+03  d E =-.344352E-23  mag=     5.0033

SrMnAg2I7, as DFT relaxed it:
P1; a 8.729, b 11.871, c 16.054, α 102.1, β 97.6, γ 100.2
Sr 0.433 0.141 0.001
Sr 0.328 0.177 0.538
Sr 0.934 0.142 0.002
Sr 0.831 0.176 0.539
Mn 0.383 0.687 0.271
Mn 0.063 0.943 0.731
Mn 0.884 0.689 0.271
Mn 0.556 0.941 0.731
Ag 0.141 0.347 0.810
Ag 0.031 0.577 0.043
Ag 0.177 0.927 0.176
Ag 0.295 0.737 0.862
Ag 0.646 0.353 0.808
Ag 0.568 0.579 0.043
Ag 0.658 0.929 0.176
Ag 0.745 0.620 0.792
I 0.260 0.772 0.690
I 0.191 0.856 0.335
I 0.360 0.765 0.098
I 0.484 0.562 0.867
I 0.156 0.369 0.643
I 0.452 0.398 0.407
I 0.225 0.153 0.159
I 0.376 0.129 0.776
I 0.033 0.970 0.560
I 0.391 0.631 0.437
I 0.076 0.523 0.205
I 0.229 0.345 0.984
I 0.108 0.931 0.911
I 0.027 0.157 0.378
I 0.760 0.775 0.686
I 0.688 0.856 0.334
I 0.862 0.773 0.103
I 0.017 0.566 0.868
I 0.658 0.374 0.641
I 0.952 0.398 0.407
I 0.724 0.156 0.159
I 0.874 0.127 0.776
I 0.532 0.972 0.561
I 0.892 0.632 0.438
I 0.578 0.523 0.204
I 0.729 0.348 0.980
I 0.609 0.930 0.911
I 0.529 0.158 0.378
Sr has 7 I at 3.25–3.81 Å; Mn has 6 I at 2.81–3.12 Å; Ag has 4 or 5 I at 2.73–3.31 Å; I–I contacts of 2.86–3.01 Å.

The relaxation of SrMnAg2I7 on the coarser k-mesh, printed by the script:
step    energy/eV  volume/Å³  force/(eV/Å)  pressure/GPa  cycles
   1  -1010.03188   1553.654        0.1744         0.497      28
   2  -1010.05075   1584.914        0.1789         0.154      21
   3  -1010.09404   1580.073        0.0533         0.007      17
   4  -1010.09827   1577.276        0.0236        -0.019      18
   5  -1010.18383   1577.276        0.0816        -0.048      25
   6  -1010.09828   1577.276        0.0267        -0.022      25
   7  -1010.06439   1609.006          0.03        -0.326      19
   8  -1010.09995   1575.605        0.0181          0.01      14

VASP's OSZICAR for SrMnAg2I7, on the final 3×2×2 k-mesh:
       N       E                     dE             d eps       ncg     rms          rms(c)
DAV:   1     0.631371001376E+04    0.63137E+04   -0.21565E+05 10605   0.166E+03
DAV:   2     0.173714940188E+03   -0.61400E+04   -0.58363E+04 13890   0.802E+02
DAV:   3    -0.973537940651E+03   -0.11473E+04   -0.10749E+04 18090   0.356E+02
DAV:   4    -0.114558542032E+04   -0.17205E+03   -0.15806E+03 17745   0.127E+02
DAV:   5    -0.117468132375E+04   -0.29096E+02   -0.27513E+02 18180   0.662E+01
DAV:   6    -0.118064001830E+04   -0.59587E+01   -0.57550E+01 18210   0.232E+01    0.520E+01
DAV:   7    -0.100847338648E+04    0.17217E+03   -0.26169E+02 15300   0.935E+01    0.330E+01
DAV:   8    -0.100909455423E+04   -0.62117E+00   -0.78782E+01 17145   0.780E+01    0.250E+01
DAV:   9    -0.101002715469E+04   -0.93260E+00   -0.74769E+00 17325   0.134E+01    0.195E+01
DAV:  10    -0.101020025513E+04   -0.17310E+00   -0.38296E+00 15975   0.204E+01    0.105E+01
DAV:  11    -0.101000986489E+04    0.19039E+00   -0.31980E+00 16530   0.114E+01    0.614E+00
DAV:  12    -0.101014508996E+04   -0.13523E+00   -0.72739E-01 16710   0.834E+00    0.469E+00
DAV:  13    -0.101016574067E+04   -0.20651E-01   -0.10877E-01 17865   0.229E+00    0.366E+00
DAV:  14    -0.101018072102E+04   -0.14980E-01   -0.53414E-02 16170   0.261E+00    0.111E+00
DAV:  15    -0.101018557155E+04   -0.48505E-02   -0.22712E-02 17370   0.899E-01    0.456E-01
DAV:  16    -0.101018581515E+04   -0.24360E-03   -0.40882E-03 16515   0.461E-01    0.301E-01
DAV:  17    -0.101018594992E+04   -0.13477E-03   -0.17350E-03 16620   0.316E-01    0.202E-01
DAV:  18    -0.101018586303E+04    0.86891E-04   -0.89558E-04 16725   0.161E-01    0.118E-01
DAV:  19    -0.101018582541E+04    0.37619E-04   -0.28687E-04 16155   0.138E-01    0.625E-02
DAV:  20    -0.101018589549E+04   -0.70075E-04   -0.94431E-05 11925   0.763E-02    0.386E-02
DAV:  21    -0.101018590704E+04   -0.11552E-04   -0.33199E-05  8355   0.440E-02
   1 F= -.10101859E+04 E0= -.10101859E+04  d E =-.114399E-26  mag=    19.9998

SrMnAg2I6, as DFT relaxed it:
P1; a 7.375, b 7.767, c 7.781, α 60.5, β 79.4, γ 69.3
Sr 0.909 0.010 0.023
Mn 0.923 0.340 0.349
Ag 0.806 0.718 0.690
Ag 0.227 0.574 0.692
I 0.676 0.117 0.370
I 0.669 0.716 0.054
I 0.665 0.438 0.658
I 0.185 0.244 0.057
I 0.180 0.963 0.658
I 0.163 0.563 0.354
Sr has 6 I at 3.24–3.28 Å; Mn has 6 I at 2.86–3.01 Å; Ag has 3 or 4 I at 2.79–3.03 Å.

The relaxation of SrMnAg2I6 on the coarser k-mesh, printed by the script:
step   energy/eV  volume/Å³  force/(eV/Å)  pressure/GPa  cycles
   1  -228.17522    361.326        0.1173         0.338      22
   2  -228.17156    368.595        0.1048        -0.057      35
   3  -228.19487    361.262        0.0375         0.267      12
   4  -228.19739    365.132        0.0511        -0.035      17
   5  -228.19999    365.356        0.0215        -0.028      13
   6  -228.20245    365.793        0.0612        -0.109      14
   7    -228.204    364.493        0.0321        -0.006      16
   8  -228.20584    362.537        0.0298         0.097      12
   9  -228.20788    362.971         0.032          0.07      13
  10  -228.20979    363.414        0.0371        -0.049      14
  11  -228.20695    363.251        0.0553         -0.09      14
  12  -228.20932    363.677        0.0485        -0.043      17
  13  -228.20973    363.083        0.0421         0.053      14
  14  -228.20874    362.819         0.029          0.05      14
  15  -228.21026    362.869        0.0098         0.025      13

VASP's OSZICAR for SrMnAg2I6, on the final 4×4×4 k-mesh:
       N       E                     dE             d eps       ncg     rms          rms(c)
DAV:   1     0.103061697923E+04    0.10306E+04   -0.56458E+04 15264   0.163E+03
DAV:   2    -0.103606382275E+03   -0.11342E+04   -0.10732E+04 17412   0.707E+02
DAV:   3    -0.252501415499E+03   -0.14890E+03   -0.14136E+03 18344   0.234E+02
DAV:   4    -0.267185729418E+03   -0.14684E+02   -0.14023E+02 17128   0.633E+01
DAV:   5    -0.268719066941E+03   -0.15333E+01   -0.15002E+01 17944   0.204E+01
DAV:   6    -0.268889520315E+03   -0.17045E+00   -0.16772E+00 15144   0.567E+00    0.213E+01
DAV:   7    -0.228450596931E+03    0.40439E+02   -0.43936E+01 17008   0.846E+01    0.111E+01
DAV:   8    -0.228335623465E+03    0.11497E+00   -0.41145E+00 18376   0.249E+01    0.781E+00
DAV:   9    -0.228225659276E+03    0.10996E+00   -0.11506E+00 17836   0.115E+01    0.599E+00
DAV:  10    -0.228185127009E+03    0.40532E-01   -0.38201E-01 18092   0.513E+00    0.375E+00
DAV:  11    -0.228196950321E+03   -0.11823E-01   -0.87398E-02 15340   0.381E+00    0.231E+00
DAV:  12    -0.228207934664E+03   -0.10984E-01   -0.30588E-02 16652   0.243E+00    0.114E+00
DAV:  13    -0.228210712802E+03   -0.27781E-02   -0.77238E-03 17264   0.163E+00    0.390E-01
DAV:  14    -0.228211291815E+03   -0.57901E-03   -0.12075E-03 17144   0.377E-01    0.156E-01
DAV:  15    -0.228211344206E+03   -0.52391E-04   -0.98278E-04 14708   0.989E-01    0.954E-02
DAV:  16    -0.228211330448E+03    0.13758E-04   -0.18848E-04 17592   0.113E-01    0.589E-02
DAV:  17    -0.228211291041E+03    0.39407E-04   -0.59037E-05 14900   0.245E-01    0.391E-02
DAV:  18    -0.228211268197E+03    0.22844E-04   -0.30782E-05 13560   0.340E-02    0.152E-02
DAV:  19    -0.228211268196E+03    0.15552E-08   -0.24397E-06  8108   0.680E-02
   1 F= -.22821127E+03 E0= -.22821127E+03  d E =-.573931E-60  mag=     4.9999

SrMnAgI7, as DFT relaxed it:
P1; a 7.366, b 12.211, c 13.416, α 77.8, β 89.9, γ 80.6
Sr 0.698 0.710 0.536
Sr 0.698 0.704 0.188
Sr 0.684 0.361 0.422
Mn 0.673 0.680 0.867
Mn 0.648 0.380 0.077
Mn 0.653 0.376 0.758
Ag 0.764 0.017 0.279
Ag 0.756 0.021 0.947
Ag 0.746 0.012 0.640
I 0.433 0.510 0.895
I 0.406 0.791 0.994
I 0.882 0.857 0.822
I 0.384 0.037 0.218
I 0.342 0.256 0.086
I 0.839 0.242 0.938
I 0.902 0.544 0.039
I 0.440 0.506 0.574
I 0.394 0.789 0.697
I 0.918 0.920 0.476
I 0.373 0.039 0.885
I 0.334 0.263 0.764
I 0.859 0.222 0.642
I 0.901 0.543 0.739
I 0.435 0.506 0.216
I 0.393 0.795 0.345
I 0.940 0.902 0.134
I 0.371 0.027 0.570
I 0.308 0.245 0.433
I 0.863 0.237 0.242
I 0.943 0.561 0.390
Sr has 6 I at 3.20–3.33 Å; Mn has 6 I at 2.81–3.02 Å; Ag has 4 I at 2.81–2.92 Å; I–I contacts of 2.84–3.08 Å.

The relaxation of SrMnAgI7 on the coarser k-mesh, printed by the script:
step   energy/eV  volume/Å³  force/(eV/Å)  pressure/GPa  cycles
   1  -699.54759   1146.357         0.307          0.48      27
   2  -699.56167   1169.424        0.3031           0.2      19
   3  -699.63461   1165.433         0.059         0.007      14
   4  -699.63761   1163.839        0.0368         0.018      18
   5  -699.67598   1163.839        0.1455        -0.011      24
   6  -699.65701   1140.699        0.1435         0.277      14
   7  -699.70525   1163.031        0.0379        -0.013      18
   8  -699.62338   1163.031        0.0913         0.039      29
   9  -699.60869   1186.429        0.0881        -0.248      24
  10  -699.63743   1165.213        0.0316         0.004      17
  11  -699.68102   1165.213        0.1099        -0.035      26
  12  -699.66471   1142.048        0.1079         0.264      16
  13  -699.70666   1163.035        0.0169        -0.002      19

VASP's OSZICAR for SrMnAgI7, on the final 3×2×2 k-mesh:
       N       E                     dE             d eps       ncg     rms          rms(c)
DAV:   1     0.324169761728E+04    0.32417E+04   -0.12885E+05  6765   0.158E+03
DAV:   2    -0.188058170420E+03   -0.34298E+04   -0.32813E+04 10035   0.733E+02
DAV:   3    -0.736634243568E+03   -0.54858E+03   -0.52417E+03 11055   0.272E+02
DAV:   4    -0.793640132084E+03   -0.57006E+02   -0.53125E+02 10410   0.752E+01
DAV:   5    -0.800550087257E+03   -0.69100E+01   -0.67055E+01 10725   0.275E+01
DAV:   6    -0.801385367007E+03   -0.83528E+00   -0.81417E+00  8715   0.772E+00    0.487E+01
DAV:   7    -0.699969492487E+03    0.10142E+03   -0.14540E+02 10050   0.104E+02    0.337E+01
DAV:   8    -0.697696450568E+03    0.22730E+01   -0.36602E+01 10665   0.103E+02    0.257E+01
DAV:   9    -0.698509875657E+03   -0.81343E+00   -0.59407E+00  9795   0.132E+01    0.207E+01
DAV:  10    -0.699571103632E+03   -0.10612E+01   -0.23316E+00 10035   0.215E+01    0.123E+01
DAV:  11    -0.699481379144E+03    0.89724E-01   -0.36893E+00 10320   0.224E+01    0.721E+00
DAV:  12    -0.699569126853E+03   -0.87748E-01   -0.91149E-01 10455   0.640E+00    0.674E+00
DAV:  13    -0.699598849679E+03   -0.29723E-01   -0.99945E-02 11010   0.303E+00    0.600E+00
DAV:  14    -0.699685684527E+03   -0.86835E-01   -0.13789E-01  9945   0.694E+00    0.290E+00
DAV:  15    -0.699705125493E+03   -0.19441E-01   -0.12278E-01 10560   0.495E+00    0.896E-01
DAV:  16    -0.699706747981E+03   -0.16225E-02   -0.31406E-02 10305   0.143E+00    0.485E-01
DAV:  17    -0.699707252786E+03   -0.50480E-03   -0.32990E-03 10320   0.408E-01    0.358E-01
DAV:  18    -0.699706351894E+03    0.90089E-03   -0.18856E-03  9525   0.192E-01    0.220E-01
DAV:  19    -0.699706692769E+03   -0.34087E-03   -0.14508E-03 10470   0.594E-01    0.104E-01
DAV:  20    -0.699706728275E+03   -0.35505E-04   -0.52273E-04 10155   0.963E-02    0.733E-02
DAV:  21    -0.699706740062E+03   -0.11788E-04   -0.24736E-04 10065   0.257E-01    0.584E-02
DAV:  22    -0.699706673947E+03    0.66115E-04   -0.21231E-04  9060   0.128E-01    0.304E-02
DAV:  23    -0.699706657710E+03    0.16237E-04   -0.13892E-05  4365   0.380E-02    0.217E-02
DAV:  24    -0.699706652847E+03    0.48633E-05   -0.10239E-05  4770   0.492E-02
   1 F= -.69970665E+03 E0= -.69970665E+03  d E =-.394890E-19  mag=    15.0008

SrI3, as DFT relaxed it:
P-1; a 6.184, b 8.022, c 8.427, α 114.9, β 110.9, γ 93.3
Sr 2i 0.110 0.327 0.223
I 2i 0.384 0.633 0.099
I 2i 0.671 0.292 0.361
I 2i 0.063 0.923 0.244
Sr has 7 I at 3.25–3.61 Å; I–I contacts of 2.91 Å.

The relaxation of SrI3 on the coarser k-mesh, printed by the script:
step   energy/eV  volume/Å³  force/(eV/Å)  pressure/GPa  cycles
   1  -196.38071    360.865        0.0922        -0.339      10
   2  -196.39798    353.683        0.0988        -0.116      12
   3  -196.41662    346.507        0.0344        -0.014      11
   4  -196.41907    343.353        0.0109         0.005      15

VASP's OSZICAR for SrI3, on the final 4×4×4 k-mesh:
       N       E                     dE             d eps       ncg     rms          rms(c)
DAV:   1    -0.196464320813E+03   -0.19646E+03   -0.21970E+00  3260   0.766E+00    0.161E+01
DAV:   2    -0.196428271283E+03    0.36050E-01   -0.15709E-01  3736   0.197E+00    0.865E+00
DAV:   3    -0.196418100329E+03    0.10171E-01   -0.11817E-01  3728   0.142E+00    0.684E-01
DAV:   4    -0.196417884351E+03    0.21598E-03   -0.26465E-02  3772   0.678E-01    0.731E-01
DAV:   5    -0.196417764282E+03    0.12007E-03   -0.18955E-03  4016   0.162E-01    0.204E-01
DAV:   6    -0.196417725430E+03    0.38852E-04   -0.32361E-04  3684   0.726E-02    0.583E-02
DAV:   7    -0.196417729223E+03   -0.37928E-05   -0.83384E-05  4184   0.361E-02    0.297E-02
DAV:   8    -0.196417731696E+03   -0.24725E-05   -0.99395E-06  3448   0.114E-02    0.300E-02
DAV:   9    -0.196417733269E+03   -0.15730E-05   -0.18877E-06  2336   0.740E-03
   1 F= -.19641773E+03 E0= -.19641773E+03  d E =-.176666E-13

AgI4, as DFT relaxed it:
P1; a 4.381, b 7.691, c 12.848, α 105.5, β 99.4, γ 95.4
Ag 0.784 0.302 0.205
Ag 0.118 0.971 0.711
I 0.259 0.180 0.454
I 0.936 0.656 0.534
I 0.435 0.646 0.073
I 0.701 0.660 0.316
I 0.687 0.910 0.845
I 0.590 0.291 0.971
I 0.235 0.071 0.208
I 0.255 0.313 0.682
Ag has 4 I at 2.78–2.96 Å; I–I contacts of 2.83–3.13 Å.

The relaxation of AgI4 on the coarser k-mesh, printed by the script:
step   energy/eV  volume/Å³  force/(eV/Å)  pressure/GPa  cycles
   1  -232.74241    477.682        0.0912        -0.473      26
   2  -232.76759    468.185         0.092        -0.381      13
   3  -232.81122    449.726        0.0565         -0.19      14
   4  -232.83907    433.971        0.0957        -0.037      14
   5  -232.85651    422.122        0.1473         0.058      13
   6  -232.86869    412.521        0.1782         0.123      12
   7  -232.88306    410.126        0.0943          0.06      12
   8  -232.89361     408.78        0.1543         0.001      11
   9  -232.89802    414.014        0.1424        -0.037      11
  10  -232.90746    410.981        0.0601        -0.071      11
  11  -232.90895    410.625        0.0708         0.024      11
  12  -232.91277    408.634        0.0557        -0.039      12
  13  -232.91212    408.297        0.0601        -0.025      11
  14  -232.91554    407.879        0.0283        -0.003      11
  15  -232.91613     407.06         0.048         0.004      11
  16  -232.91731     406.95        0.0266        -0.004      13
  17  -232.91795    406.328        0.0314         0.011      10
  18  -232.91762    407.712        0.0308        -0.012      12
  19  -232.91834    407.193        0.0081        -0.012      11

VASP's OSZICAR for AgI4, on the final 6×3×2 k-mesh:
       N       E                     dE             d eps       ncg     rms          rms(c)
DAV:   1    -0.233281797667E+03   -0.23328E+03   -0.60689E+00  4048   0.383E+01    0.368E+00
DAV:   2    -0.232920726957E+03    0.36107E+00   -0.17528E+00  3720   0.234E+01    0.363E+00
DAV:   3    -0.232925121555E+03   -0.43946E-02   -0.49260E-01  4048   0.545E+00    0.273E+00
DAV:   4    -0.232939575326E+03   -0.14454E-01   -0.89157E-02  3744   0.586E+00    0.133E+00
DAV:   5    -0.232925162410E+03    0.14413E-01   -0.21582E-02  3832   0.379E+00    0.459E-01
DAV:   6    -0.232925114782E+03    0.47628E-04   -0.13757E-02  3634   0.889E-01    0.291E-01
DAV:   7    -0.232925217050E+03   -0.10227E-03   -0.67897E-04  3392   0.155E-01    0.317E-01
DAV:   8    -0.232925235576E+03   -0.18526E-04   -0.31237E-05  3306   0.358E-02    0.343E-01
DAV:   9    -0.232925230592E+03    0.49844E-05   -0.59821E-07  1848   0.143E-02    0.342E-01
DAV:  10    -0.232925190434E+03    0.40157E-04   -0.14523E-04  3438   0.124E-01    0.407E-01
DAV:  11    -0.232925024135E+03    0.16630E-03   -0.16882E-03  3546   0.391E-01    0.925E-01
DAV:  12    -0.232925025065E+03   -0.92966E-06   -0.11463E-03  3762   0.513E-01    0.429E-01
DAV:  13    -0.232925081989E+03   -0.56925E-04   -0.52648E-04  3066   0.104E-01    0.358E-01
DAV:  14    -0.232925103727E+03   -0.21738E-04   -0.38375E-05  3612   0.500E-02    0.301E-01
DAV:  15    -0.232925115406E+03   -0.11679E-04   -0.41939E-05  3508   0.536E-02    0.162E-01
DAV:  16    -0.232925107089E+03    0.83173E-05   -0.65696E-05  4064   0.111E-01    0.561E-02
DAV:  17    -0.232925108032E+03   -0.94277E-06   -0.17296E-05  2680   0.205E-02
   1 F= -.23292511E+03 E0= -.23292511E+03  d E =-.729756E-54

MnI10, as DFT relaxed it:
C2; a 8.869, b 16.981, c 6.689, α 90.0, β 97.0, γ 90.0
Mn 2b 0.500 0.569 0.500
I 2a 0.500 0.847 0.000
I 2b 0.000 0.665 0.500
I 4c 0.212 0.827 0.159
I 4c 0.703 0.542 0.849
I 4c 0.774 0.936 0.491
I 4c 0.684 0.672 0.312
Mn has 6 I at 2.79–3.02 Å; I–I contacts of 2.90–2.97 Å.

The relaxation of MnI10 on the coarser k-mesh, printed by the script:
step   energy/eV  volume/Å³  force/(eV/Å)  pressure/GPa  cycles
   1  -260.78076    668.873        0.0649        -0.423      28
   2  -260.82264    655.571         0.071        -0.406      13
   3  -260.90072    630.639        0.0799        -0.369      16
   4  -260.96381    609.315        0.0999        -0.316      16
   5  -261.01613    589.989        0.1218        -0.247      15
   6  -261.05741    572.272        0.1468        -0.156      15
   7  -261.08987    553.973        0.1576        -0.044      12
   8  -261.11429     531.82        0.1409         0.068      15
   9  -261.12876    523.604        0.1176         0.013      14
  10  -261.14041    516.477        0.1344        -0.059      14
  11  -261.15049     510.53        0.1936         -0.13      14
  12  -261.16091    510.182        0.1776         -0.11      15
  13  -261.16675    507.142        0.1573        -0.179      15
  14  -261.18237    510.066        0.1199        -0.139      12
  15  -261.19545    508.107        0.1716         -0.13      11
  16  -261.20932    505.687        0.1208        -0.055      14
  17  -261.21517    499.116        0.0905         0.009      12
  18  -261.21308    501.707        0.0833         -0.07      13
  19  -261.22135    500.413        0.0377        -0.002      14
  20  -261.22167    500.371        0.0235        -0.004      12
  21  -261.22215     499.87        0.0076        -0.002      13

VASP's OSZICAR for MnI10, on the final 4×3×3 k-mesh:
       N       E                     dE             d eps       ncg     rms          rms(c)
DAV:   1     0.465233330514E+03    0.46523E+03   -0.35817E+04  4260   0.133E+03
DAV:   2    -0.198071212639E+03   -0.66330E+03   -0.62402E+03  5704   0.399E+02
DAV:   3    -0.282258903464E+03   -0.84188E+02   -0.81706E+02  5664   0.141E+02
DAV:   4    -0.285309417823E+03   -0.30505E+01   -0.30253E+01  5016   0.217E+01
DAV:   5    -0.285465329249E+03   -0.15591E+00   -0.15568E+00  5360   0.552E+00
DAV:   6    -0.285471225433E+03   -0.58962E-02   -0.58910E-02  5248   0.127E+00    0.423E+01
DAV:   7    -0.282987744034E+03    0.24835E+01   -0.34379E+02  5576   0.128E+02    0.473E+01
DAV:   8    -0.258256611697E+03    0.24731E+02   -0.33753E+01  5576   0.134E+02    0.189E+01
DAV:   9    -0.259420926478E+03   -0.11643E+01   -0.24245E+00  5096   0.163E+01    0.178E+01
DAV:  10    -0.260577456776E+03   -0.11565E+01   -0.41245E-01  5936   0.202E+01    0.123E+01
DAV:  11    -0.259787815248E+03    0.78964E+00   -0.28114E+00  5628   0.539E+01    0.142E+01
DAV:  12    -0.260365816352E+03   -0.57800E+00   -0.89116E-01  5568   0.177E+01    0.102E+01
DAV:  13    -0.260739095398E+03   -0.37328E+00   -0.10183E-01  5424   0.660E+00    0.763E+00
DAV:  14    -0.261120769121E+03   -0.38167E+00   -0.13700E-01  5592   0.105E+01    0.353E+00
DAV:  15    -0.261222442815E+03   -0.10167E+00   -0.66306E-02  5944   0.567E+00    0.925E-01
DAV:  16    -0.261225713812E+03   -0.32710E-02   -0.10031E-02  5936   0.113E+00    0.421E-01
DAV:  17    -0.261225518873E+03    0.19494E-03   -0.10130E-03  5504   0.932E-01    0.315E-01
DAV:  18    -0.261225799345E+03   -0.28047E-03   -0.23528E-03  5664   0.141E+00    0.160E-01
DAV:  19    -0.261226025776E+03   -0.22643E-03   -0.66669E-04  5776   0.464E-01    0.112E-01
DAV:  20    -0.261226099844E+03   -0.74068E-04   -0.30026E-05  5092   0.769E-02    0.603E-02
DAV:  21    -0.261226094554E+03    0.52906E-05   -0.22826E-05  4612   0.140E-01    0.324E-02
DAV:  22    -0.261226107687E+03   -0.13134E-04   -0.22380E-05  4448   0.973E-02    0.920E-03
DAV:  23    -0.261226100189E+03    0.74986E-05   -0.48522E-06  2712   0.336E-02    0.510E-03
DAV:  24    -0.261226097708E+03    0.24813E-05   -0.21805E-06  2336   0.191E-02
   1 F= -.26122610E+03 E0= -.26122610E+03  d E =-.204752E-11  mag=     4.9998
